# Powder patterns and thermal motion: Cs8Sr2Mn2HgPb3Br24, polymorph S594

DFT here is VASP in r²SCAN+rVV10.

The nominal charges in Cs8Sr2Mn2HgPb3Br24 are Cs +1, Sr +2, Mn +2, Hg +2, Pb +2 and Br -1.

Conventional cell of polymorph S594 at 300 K, from DFT's static cell and the learned potential's expansion by zero-point and thermal motion together
| Space group | a (Å) | b | c | α (°) | β | γ |
| --- | --- | --- | --- | --- | --- | --- |
| P1 | 11.775 | 12.675 | 12.805 | 78.7 | 62.8 | 62.5 |

Its highest X-ray peaks from 2θ = 3.1° to 70°, simulated for a wavelength of 1.5406 Å and lines 0.12° wide, each given by the reflection that adds the most at its top, and how far the learned potential's own cell would shift that
| h k l | d (Å) | 2θ (°) | Peak's height (highest = 100) | Shift in 2θ (°) |
| --- | --- | --- | --- | --- |
| 2 1 3 | 4.087 | 21.73 | 51 | 0.05 |
| 2 −1 1 | 4.069 | 21.82 | 45 | 0.10 |
| 0 2 −2 | 4.038 | 21.99 | 43 | 0.13 |
| 4 2 2 | 2.944 | 30.34 | 100 | 0.18 |
| 0 0 4 | 2.846 | 31.41 | 67 | −0.01 |
| 0 4 0 | 2.809 | 31.83 | 56 | 0.14 |

Mean square displacements in S594 at 300 K, in the learned potential (Å²)
| Mn | Br | Sr | Cs | Hg | Pb |
| --- | --- | --- | --- | --- | --- |
| 0.0269 | 0.0629 | 0.0233 | 0.0728 | 0.0428 | 0.0269 |

Limits and warnings
Texture, absorption, anomalous scattering and diffuse scattering are left out.
The neutron pattern is the nuclei's alone, with no magnetic lines.
Neutrons are strongly absorbed by natural Hg, and that absorption is left out.
In S594 58% of the rms force at 300 K isn't harmonic, so its values at that temperature and above are rough.
No separate long-range electric term is added to the phonons, so the splitting of longitudinal from transverse optical modes is missing at Γ and rough near it.
Fluorescence from Mn would raise the background at this wavelength (copper Kα₁).
